# A search for hops corrected by DFT for S1: CsNa5O3

Its self-consistent runs
| Program | Functional | Cutoff (eV) | Cell | Å³/atom | k-points | Energy (eV) | Pressure (GPa) | Largest force (eV/Å) |
| --- | --- | --- | --- | --- | --- | --- | --- | --- |
| VASP | r2scan+rvv10 (charge +2) | 600 | Cs8Na40O23 | 16.076 | 1 | −573.32419 | −0.949 | 0.5388 |
| VASP | r2scan+rvv10 (charge +2) | 600 | Cs8Na40O23 | 16.076 | 1 | −573.62891 | −0.922 | 0.0937 |
| VASP | r2scan+rvv10 (charge +2) | 600 | Cs8Na40O23 | 16.076 | 1 | −572.53464 | −0.808 | 0.4557 |
| VASP | r2scan+rvv10 (charge +2) | 600 | Cs8Na40O23 | 16.076 | 1 | −572.92125 | −0.489 | 0.1291 |
| VASP | r2scan+rvv10 (charge +2) | 600 | Cs8Na40O23 | 16.076 | 1 | −572.95584 | −0.348 | 0.0535 |
| VASP | r2scan+rvv10 (charge +2) | 600 | Cs8Na40O23 | 16.076 | 1 | −572.50848 | −0.826 | 0.4722 |
| VASP | r2scan+rvv10 (charge +2) | 600 | Cs8Na40O23 | 16.076 | 1 | −572.91651 | −0.577 | 0.1184 |
| VASP | r2scan+rvv10 (charge +2) | 600 | Cs8Na40O23 | 16.076 | 1 | −572.95257 | −0.478 | 0.0527 |
| VASP | r2scan+rvv10 (charge +2) | 600 | Cs8Na40O23 | 16.076 | 1 | −571.68816 | −0.260 | 0.7637 |
| VASP | r2scan+rvv10 (charge +2) | 600 | Cs8Na40O23 | 16.076 | 1 | −571.98798 | −0.334 | 0.2418 |
| VASP | r2scan+rvv10 (charge +2) | 600 | Cs8Na40O23 | 16.076 | 1 | −572.01255 | −0.390 | 0.0337 |
| VASP | r2scan+rvv10 (charge +2) | 600 | Cs8Na40O23 | 16.076 | 1 | −572.02338 | −0.392 | 0.1193 |
| VASP | r2scan+rvv10 (charge +2) | 600 | Cs8Na40O23 | 16.076 | 1 | −571.86545 | −0.530 | 0.3372 |
| VASP | r2scan+rvv10 (charge +2) | 600 | Cs8Na40O23 | 16.076 | 1 | −572.01197 | −0.641 | 0.1474 |
| VASP | r2scan+rvv10 (charge +2) | 600 | Cs8Na40O23 | 16.076 | 1 | −572.01443 | −0.649 | 0.2052 |
